# A search for the first reaction for S1: Zn3BP3O12

Its self-consistent runs, the preliminary ones and those for corrections included. Energies and band edges depend on the cutoff and k-points, and different programs and functionals share no zero
| Program | Functional | Cutoff (eV) | Cell | Å³/atom | k-points | Energy (eV) | Pressure (GPa) | Largest force (eV/Å) |
| --- | --- | --- | --- | --- | --- | --- | --- | --- |
| VASP | r2scan+rvv10 (spin) | 500 | B1P1O4 | 10.578 | 14 | −54.27957 |  | 0.0778 |
| VASP | r2scan+rvv10 | 600 | B1P1O4 | 10.249 | 14 | −54.29818 | 0.011 | 0.0051 |
| VASP | r2scan+rvv10 | 600 | B1P1O4 | 10.249 | 48 | −54.29821 | −0.064 | 0.0052 |
| VASP | r2scan+rvv10 (spin) | 500 | Zn4B6O13 | 9.021 | 4 | −206.47246 |  | 0.1612 |
| VASP | r2scan+rvv10 | 600 | Zn4B6O13 | 8.992 | 4 | −206.46932 | 0.078 | 0.0063 |
| VASP | r2scan+rvv10 | 600 | Zn4B6O13 | 8.992 | 10 | −206.47009 | 0.102 | 0.0051 |
| VASP | r2scan+rvv10 (spin) | 500 | Zn12P12O42 | 11.162 | 4 | −597.01555 |  | 0.3752 |
| VASP | r2scan+rvv10 | 600 | Zn12P12O42 | 10.908 | 4 | −597.24446 | −0.000 | 0.0108 |
| VASP | r2scan+rvv10 | 600 | Zn12P12O42 | 10.908 | 13 | −597.24611 | 0.113 | 0.0100 |
| VASP | r2scan+rvv10 | 600 | O1H2 | 650.000 | 1 | −15.06425 | −0.002 | 0.0013 |
| VASP | r2scan+rvv10 | 600 | O1H2 | 650.000 | 1 | −15.06426 | −0.002 | 0.0012 |
| VASP | r2scan+rvv10 (spin) | 500 | H24O12 | 7.553 | 6 | −189.25167 |  | 0.1471 |
| VASP | r2scan+rvv10 | 600 | H24O12 | 7.623 | 6 | −189.36414 | 0.038 | 0.0126 |
| VASP | r2scan+rvv10 | 600 | H24O12 | 7.623 | 16 | −189.36403 | −0.232 | 0.0126 |
| VASP | r2scan+rvv10 (spin) | 500 | H24O12 | 7.799 | 6 | −189.14530 |  | 0.1302 |
| VASP | r2scan+rvv10 | 600 | H24O12 | 7.701 | 6 | −189.29033 | 0.054 | 0.0072 |
| VASP | r2scan+rvv10 | 600 | H24O12 | 7.701 | 18 | −189.29000 | −0.189 | 0.0077 |
| VASP | r2scan+rvv10 (spin) | 500 | H8O4 | 6.227 | 12 | −63.04217 |  | 0.1829 |
| VASP | r2scan+rvv10 | 600 | H8O4 | 6.065 | 12 | −63.09342 | 0.128 | 0.0228 |
| VASP | r2scan+rvv10 | 600 | H8O4 | 6.065 | 40 | −63.09322 | −0.156 | 0.0229 |
| VASP | r2scan+rvv10 (spin) | 500 | Zn3H8P2O12 | 9.275 | 14 | −180.96733 |  | 0.2103 |
| VASP | r2scan+rvv10 | 600 | Zn3H8P2O12 | 8.986 | 10 | −181.07363 | −0.020 | 0.0299 |
| VASP | r2scan+rvv10 | 600 | Zn3H8P2O12 | 8.986 | 50 | −181.07427 | −0.114 | 0.0299 |
| VASP | r2scan+rvv10 (spin) | 500 | Zn7H4P6O24 | 10.336 | 7 | −348.36618 |  | 0.3414 |
| VASP | r2scan+rvv10 | 600 | Zn7H4P6O24 | 10.099 | 7 | −348.51404 | 0.045 | 0.0059 |
| VASP | r2scan+rvv10 | 600 | Zn7H4P6O24 | 10.099 | 31 | −348.51449 | 0.004 | 0.0065 |
| VASP | r2scan+rvv10 (spin) | 500 | B12H12O24 | 8.803 | 7 | −364.42064 |  | 0.2311 |
| VASP | r2scan+rvv10 | 600 | B12H12O24 | 8.389 | 6 | −364.56783 | 0.021 | 0.0088 |
| VASP | r2scan+rvv10 | 600 | B12H12O24 | 8.389 | 24 | −364.56812 | −0.084 | 0.0085 |
| VASP | r2scan+rvv10 (spin) | 500 | B6H18O18 | 8.833 | 6 | −277.35683 |  | 0.1524 |
| VASP | r2scan+rvv10 | 600 | B6H18O18 | 8.691 | 4 | −277.49217 | −0.009 | 0.0217 |
| VASP | r2scan+rvv10 | 600 | B6H18O18 | 8.691 | 16 | −277.49229 | −0.142 | 0.0203 |
| VASP | r2scan+rvv10 (spin) | 500 | Zn6P4O16 | 11.178 | 10 | −234.82810 |  | 0.1195 |
| VASP | r2scan+rvv10 | 600 | Zn6P4O16 | 10.985 | 7 | −234.92293 | −0.010 | 0.0356 |
| VASP | r2scan+rvv10 | 600 | Zn6P4O16 | 10.985 | 26 | −234.92283 | 0.063 | 0.0349 |
| VASP | r2scan+rvv10 (spin) | 500 | Zn12H8P8O36 | 11.276 | 5 | −533.15435 |  | 0.3001 |
| VASP | r2scan+rvv10 | 600 | Zn12H8P8O36 | 10.842 | 4 | −533.54499 | 0.053 | 0.0206 |
| VASP | r2scan+rvv10 | 600 | Zn12H8P8O36 | 10.842 | 12 | −533.54603 | 0.038 | 0.0204 |
| VASP | r2scan+rvv10 (spin) | 500 | Zn4P4O14 | 11.345 | 9 | −198.79449 |  | 0.1031 |
| VASP | r2scan+rvv10 | 600 | Zn4P4O14 | 10.803 | 6 | −199.01968 | −0.051 | 0.0146 |
| VASP | r2scan+rvv10 | 600 | Zn4P4O14 | 10.788 | 8 | −199.02151 | −0.049 | 0.0049 |
| VASP | r2scan+rvv10 | 600 | Zn4P4O14 | 10.788 | 32 | −199.02178 | 0.013 | 0.0046 |
| VASP | r2scan+rvv10 (spin) | 500 | Zn6H18P6O30 | 9.816 | 7 | −441.00275 |  | 0.2773 |
| VASP | r2scan+rvv10 | 600 | Zn6H18P6O30 | 9.351 | 6 | −441.40296 | 0.055 | 0.0350 |
| VASP | r2scan+rvv10 | 600 | Zn6H18P6O30 | 9.351 | 22 | −441.40427 | −0.109 | 0.0346 |
| VASP | r2scan+rvv10 (spin) | 500 | Zn4H2P2O10 | 10.802 | 19 | −151.29359 |  | 0.1561 |
| VASP | r2scan+rvv10 | 600 | Zn4H2P2O10 | 10.607 | 10 | −151.33776 | 0.021 | 0.0169 |
| VASP | r2scan+rvv10 | 600 | Zn4H2P2O10 | 10.607 | 58 | −151.33864 | −0.030 | 0.0174 |
